# A search for the first reaction for S1: Ba5Eu2Se4O16

Its self-consistent runs, the preliminary ones and those for corrections included. Energies and band edges depend on the program, functional, cutoff and k-points. VASP's pressures are less well converged than its energies
| Program | Functional | Cutoff (eV) | Cell | Å³/atom | k-points | Energy (eV) | Pressure (GPa) | Largest force (eV/Å) |
| --- | --- | --- | --- | --- | --- | --- | --- | --- |
| VASP | r2scan+rvv10 (spin) | 500 | Ba2Eu4O8 | 16.607 | 11 | −300.25066 |  | 0.0608 |
| VASP | r2scan+rvv10 (spin) | 600 | Ba2Eu4O8 | 16.447 | 14 | −300.28848 | 0.026 | 0.0097 |
| VASP | r2scan+rvv10 (spin) | 500 | Ba2Eu4O8 | 16.447 | 23 | −300.20024 |  | 0.0220 |
| VASP | r2scan+rvv10 (spin) | 500 | Ba2Eu4O8 | 16.447 | 23 | −300.26245 |  | 0.0111 |
| VASP | r2scan+rvv10 (spin) | 500 | Ba2Eu4O8 | 16.447 | 23 | −300.26188 |  | 0.0174 |
| VASP | r2scan+rvv10 (spin) | 500 | Ba4Eu8O16 | 16.447 | 21 | −600.43251 |  | 0.0296 |
| VASP | r2scan+rvv10 (spin) | 500 | Ba2Eu4O8 | 16.447 | 28 | −300.26247 |  | 0.0108 |
| VASP | r2scan+rvv10 (spin) | 600 | Ba2Eu4O8 | 16.447 | 50 | −300.28732 | 0.038 | 0.0187 |
| VASP | r2scan+rvv10 (spin) | 500 | Ba2Se2O6 | 17.486 | 12 | −138.80840 |  | 0.0664 |
| VASP | r2scan+rvv10 | 600 | Ba2Se2O6 | 17.115 | 11 | −138.82769 | 0.032 | 0.0085 |
| VASP | r2scan+rvv10 | 600 | Ba2Se2O6 | 17.115 | 42 | −138.82789 | 0.005 | 0.0079 |
| VASP | r2scan+rvv10 (spin) | 500 | Ba1Pt5 | 19.320 | 12 | −285.95288 |  | 0.0000 |
| VASP | r2scan+rvv10 | 600 | Ba1Pt5 | 19.158 | 12 | −285.99265 | 0.032 | 0.0000 |
| VASP | r2scan+rvv10 (spin) | 500 | Ba1Pt5 | 19.158 | 35 | −285.89210 |  | 0.0000 |
| VASP | r2scan+rvv10 | 500 | Ba1Pt5 | 19.158 | 35 | −285.89210 |  | 0.0000 |
| VASP | r2scan+rvv10 | 600 | Ba1Pt5 | 19.158 | 40 | −285.94362 | 0.070 | 0.0000 |
| VASP | r2scan+rvv10 (spin) | 500 | Ba1Se1 | 36.534 | 8 | −46.29501 |  | 0.0000 |
| VASP | r2scan+rvv10 | 600 | Ba1Se1 | 36.180 | 8 | −46.29848 | −0.009 | 0.0000 |
| VASP | r2scan+rvv10 | 600 | Ba1Se1 | 36.180 | 20 | −46.30319 | −0.024 | 0.0000 |
| VASP | r2scan+rvv10 (spin) | 500 | Eu16O24 | 16.040 | 3 | −890.37423 |  | 0.0355 |
| VASP | r2scan+rvv10 (spin) | 600 | Eu16O24 | 15.909 | 4 | −890.46411 | 0.055 | 0.0063 |
| VASP | r2scan+rvv10 (spin) | 500 | Eu16O24 | 15.909 | 4 | −890.25140 |  | 0.0352 |
| VASP | r2scan+rvv10 (spin) | 500 | Eu16O24 | 15.909 | 4 | −890.38738 |  | 0.0070 |
| VASP | r2scan+rvv10 (spin) | 500 | Eu16O24 | 15.909 | 8 | −890.13632 |  | 0.0267 |
| VASP | r2scan+rvv10 (spin) | 600 | Eu16O24 | 15.909 | 11 | −890.46225 | 0.140 | 0.0058 |
| VASP | r2scan+rvv10 (spin) | 500 | Ba2Pt1O3 | 17.735 | 14 | −136.49969 |  | 0.0810 |
| VASP | r2scan+rvv10 | 600 | Ba2Pt1O3 | 17.417 | 14 | −136.51624 | −0.023 | 0.0035 |
| VASP | r2scan+rvv10 | 600 | Ba2Pt1O3 | 17.417 | 54 | −136.51637 | −0.016 | 0.0028 |
| VASP | r2scan+rvv10 | 600 | Ba2Pt1O3 | 17.417 | 48 | −136.51676 | −0.014 | 0.0030 |
